# A search for the first reaction for Yb: Yb8Sm4Eu15

Its self-consistent runs, the preliminary ones and those for corrections included. Energies and band edges depend on the program, functional, cutoff and k-points. VASP's pressures are less well converged than its energies
| Program | Functional | Cutoff (eV) | Cell | Å³/atom | k-points | Energy (eV) | Pressure (GPa) | Largest force (eV/Å) |
| --- | --- | --- | --- | --- | --- | --- | --- | --- |
| VASP | r2scan+rvv10 (spin) | 500 | Yb1 | 33.391 | 16 | −34.68661 |  | 0.0000 |
| VASP | r2scan+rvv10 | 600 | Yb1 | 32.602 | 29 | −34.71670 | 0.051 | 0.0000 |
| VASP | r2scan+rvv10 (spin) | 500 | Yb1 | 32.602 | 56 | −34.68611 |  | 0.0000 |
| VASP | r2scan+rvv10 | 500 | Yb1 | 32.602 | 56 | −34.68611 |  | 0.0000 |
| VASP | r2scan+rvv10 | 600 | Yb1 | 32.602 | 120 | −34.71598 | −0.144 | 0.0000 |
| VASP | r2scan+rvv10 (spin) | 500 | Yb1 | 33.476 | 10 | −34.67954 |  | 0.0000 |
| VASP | r2scan+rvv10 | 600 | Yb1 | 33.931 | 10 | −34.70739 | −0.070 | 0.0000 |
| VASP | r2scan+rvv10 | 600 | Yb1 | 33.931 | 72 | −34.68423 | −0.148 | 0.0000 |
| VASP | r2scan+rvv10 (spin) | 500 | Yb1 | 33.931 | 56 | −34.65835 |  | 0.0000 |
| VASP | r2scan+rvv10 | 500 | Yb1 | 33.931 | 56 | −34.65835 |  | 0.0000 |
| VASP | r2scan+rvv10 | 600 | Yb1 | 33.931 | 120 | −34.68465 | −0.101 | 0.0000 |
